# Vibrations at the zone centre, in DFT: Os5Pd3, polymorph S4

Os5Pd3 is treated as an alloy, with no charges.

Settings, polymorph S4 of Os5Pd3
Our DFT code, 500 eV, 0 K, no spin or spin–orbit coupling; structure and forces: r²SCAN+rVV10
occupations: Gaussian smearing of 0.1 eV; no gap in r²SCAN+rVV10 on the 15×15×1 k-mesh
error bars cover: k-mesh, cutoff, step and force noise; never the functional's error or temperature
not calculated: wave vectors other than Γ, anharmonicity

Optical modes at Γ, polymorph S4 of Os5Pd3: P3m1, 16 atoms, 14.21 Å³/atom
modes: 45; imaginary: 0; noise floor of the force constants, for the lowest mode: 1 cm⁻¹
total energy at rest: -9740.7706 eV/atom, comparable only within one build of our DFT code
Raman active: 15A1 + 15E; infrared active: 15A1 + 15E; silent: none
mode  cm⁻¹         symmetry  kinetic energy; motion
1     24.9 ± 0.2   E         Pd 73%, Os 27%
2     25.0         E         Os 60%, Pd 40%
29    228.8        A1        Os 90%
30    232.8 ± 1.7  A1        Os 88%

The learned potential's modes at Γ less DFT's, paired in order, polymorph S4 of Os5Pd3
mean: +0.1 cm⁻¹; root mean square: 2.6; largest in size: 5.2
the potential's lowest: 25 cm⁻¹; its highest: 229

Wall time and hardware
Our DFT code, r²SCAN+rVV10, a relaxation of the cell and the atoms: 16 atoms (P3m1 at rest), 15×15×1 k-points, 500 eV, 5 s on one NVIDIA H100 GPU
Our DFT code, r²SCAN+rVV10, the forces and stress at rest: 16 atoms (P3m1 at rest), 15×15×1 k-points, 500 eV, 3 s on one NVIDIA H100 GPU
Our DFT code, r²SCAN+rVV10, the forces of a displaced cell: 16 atoms (P3m1 at rest), 15×15×1 k-points, 500 eV, 4 s (median of 32 runs) on one NVIDIA H100 GPU
Our DFT code, r²SCAN+rVV10, the forces of a frozen mode: 16 atoms (P3m1 at rest), 15×15×1 k-points, 500 eV, 4 s (median of 4 runs) on one NVIDIA H100 GPU
Our DFT code, r²SCAN+rVV10, the forces of a frozen mode: 16 atoms (P3m1 at rest), 22×22×2 k-points, 500 eV, 7 s (median of 4 runs) on one NVIDIA H100 GPU
Our DFT code, r²SCAN+rVV10, the forces of a frozen mode: 16 atoms (P3m1 at rest), 15×15×1 k-points, 650 eV, 4 s (median of 4 runs) on one NVIDIA H100 GPU
